# A shear to the peak of the stress for S3: Np4P3Cl7

Its self-consistent runs, the preliminary ones and those for corrections included. Energies and band edges depend on the program, functional, cutoff and k-points. A gap that is reported also takes in k-points off these meshes. This build of our DFT code has its own zero of energy, so its totals and levels can't be compared with an earlier build's, and its gaps can differ too
| Program | Functional | Cutoff (eV) | Cell | Å³/atom | k-points | Energy (eV) | Band edges on its mesh (eV) | Pressure (GPa) | Largest force (eV/Å) |
| --- | --- | --- | --- | --- | --- | --- | --- | --- | --- |
| Our DFT code | r2scan+rvv10 (spin) | 500 | Np8P6Cl14 | 24.900 | 10 | −176.86296 | −4.0638 −3.5909 | 0.172 | 0.1675 |
| Our DFT code | r2scan+rvv10 (spin) | 500 | Np8P6Cl14 | 25.037 | 16 | −176.87352 | −4.0573 −3.5110 | 0.000 | 0.0033 |
| Our DFT code | r2scan+rvv10 (spin) | 500 | Np8P6Cl14 | 25.037 | 52 | −176.87357 | −4.0568 −3.5110 | 0.000 | 0.0032 |
| Our DFT code | r2scan+rvv10 (spin) | 500 | Np8P6Cl14 | 25.037 | 31 | −176.87351 | −4.0568 −3.5110 | 0.000 | 0.0033 |
| Our DFT code | r2scan+rvv10 (spin) | 500 | Np8P6Cl14 | 25.037 | 29 | −176.86977 | −4.0562 −3.5197 | 0.055 | 0.0022 |
| Our DFT code | r2scan+rvv10 (spin) | 500 | Np8P6Cl14 | 25.287 | 29 | −176.85577 | −4.0696 −3.5074 | −0.303 | 0.0006 |
| Our DFT code | r2scan+rvv10 (spin) | 500 | Np8P6Cl14 | 25.287 | 29 | −176.85351 | −4.0820 −3.5082 | −0.374 | 0.0011 |
| Our DFT code | r2scan+rvv10 (spin) | 500 | Np8P6Cl14 | 25.287 | 29 | −176.86760 | −4.0770 −3.5236 | −0.113 | 0.0011 |
| Our DFT code | r2scan+rvv10 (spin) | 500 | Np8P6Cl14 | 25.120 | 29 | −176.87038 | −4.0630 −3.5210 | −0.002 | 0.0006 |
| Our DFT code | r2scan+rvv10 (spin) | 500 | Np8P6Cl14 | 25.116 | 29 | −176.87038 | −4.0625 −3.5200 | 0.000 | 0.0015 |
| Our DFT code | r2scan+rvv10 (spin) | 500 | Np8P6Cl14 | 25.353 | 29 | −176.82818 | −4.0784 −3.5490 | 0.064 | 0.0006 |
| Our DFT code | r2scan+rvv10 (spin) | 500 | Np8P6Cl14 | 25.417 | 29 | −176.82861 | −4.0827 −3.5482 | 0.007 | 0.0022 |
| Our DFT code | r2scan+rvv10 (spin) | 500 | Np8P6Cl14 | 25.422 | 29 | −176.82861 | −4.0834 −3.5483 | −0.006 | 0.0023 |
| Our DFT code | r2scan+rvv10 (spin) | 500 | Np8P6Cl14 | 25.419 | 29 | −176.82862 | −4.0832 −3.5481 | 0.001 | 0.0013 |
| Our DFT code | r2scan+rvv10 (spin) | 500 | Np8P6Cl14 | 25.419 | 29 | −176.82862 | −4.0831 −3.5482 | 0.000 | 0.0018 |
| Our DFT code | r2scan+rvv10 (spin) | 500 | Np8P6Cl14 | 25.824 | 29 | −176.72960 | −4.1063 −3.5763 | 0.086 | 0.0015 |
| Our DFT code | r2scan+rvv10 (spin) | 500 | Np8P6Cl14 | 25.873 | 29 | −176.73028 | −4.1097 −3.5737 | 0.014 | 0.0008 |
| Our DFT code | r2scan+rvv10 (spin) | 500 | Np8P6Cl14 | 25.884 | 29 | −176.73032 | −4.1103 −3.5742 | 0.009 | 0.0002 |
| Our DFT code | r2scan+rvv10 (spin) | 500 | Np8P6Cl14 | 25.902 | 29 | −176.73038 | −4.1113 −3.5743 | −0.001 | 0.0011 |
| Our DFT code | r2scan+rvv10 (spin) | 500 | Np8P6Cl14 | 26.388 | 29 | −176.61445 | −4.1342 −3.5840 | −0.013 | 0.0010 |
| Our DFT code | r2scan+rvv10 (spin) | 500 | Np8P6Cl14 | 26.321 | 29 | −176.61581 | −4.1313 −3.5799 | −0.009 | 0.0003 |
| Our DFT code | r2scan+rvv10 (spin) | 500 | Np8P6Cl14 | 26.303 | 29 | −176.61581 | −4.1306 −3.5795 | −0.001 | 0.0009 |
| Our DFT code | r2scan+rvv10 (spin) | 500 | Np8P6Cl14 | 26.706 | 29 | −176.49939 | −4.1476 −3.5571 | −0.103 | 0.0011 |
| Our DFT code | r2scan+rvv10 (spin) | 500 | Np8P6Cl14 | 26.429 | 29 | −176.50965 | −4.1394 −3.5259 | −0.077 | 0.0009 |
| Our DFT code | r2scan+rvv10 (spin) | 500 | Np8P6Cl14 | 25.939 | 29 | −176.51998 | −4.1295 −3.4538 | −0.030 | 0.0006 |
| Our DFT code | r2scan+rvv10 (spin) | 500 | Np8P6Cl14 | 25.610 | 29 | −176.51637 | −4.1207 −3.4229 | 0.111 | 0.0011 |
| Our DFT code | r2scan+rvv10 (spin) | 500 | Np8P6Cl14 | 25.862 | 29 | −176.52052 | −4.1282 −3.4439 | −0.009 | 0.0005 |
| Our DFT code | r2scan+rvv10 (spin) | 500 | Np8P6Cl14 | 25.841 | 29 | −176.52054 | −4.1277 −3.4419 | −0.002 | 0.0007 |
| Our DFT code | r2scan+rvv10 (spin) | 500 | Np8P6Cl14 | 26.102 | 29 | −176.67382 | −4.1214 −3.5802 | 0.009 | 0.0015 |
| Our DFT code | r2scan+rvv10 (spin) | 500 | Np8P6Cl14 | 26.123 | 29 | −176.67389 | −4.1223 −3.5802 | 0.000 | 0.0011 |
| Our DFT code | r2scan+rvv10 (spin) | 500 | Np8P6Cl14 | 26.504 | 29 | −176.55766 | −4.1393 −3.5722 | −0.036 | 0.0020 |
| Our DFT code | r2scan+rvv10 (spin) | 500 | Np8P6Cl14 | 26.407 | 29 | −176.55856 | −4.1354 −3.5654 | −0.010 | 0.0006 |
| Our DFT code | r2scan+rvv10 (spin) | 500 | Np8P6Cl14 | 26.376 | 29 | −176.55853 | −4.1343 −3.5635 | 0.000 | 0.0009 |
| Our DFT code | r2scan+rvv10 (spin) | 500 | Np8P6Cl14 | 26.340 | 29 | −176.58672 | −4.1324 −3.5736 | 0.008 | 0.0013 |
| Our DFT code | r2scan+rvv10 (spin) | 500 | Np8P6Cl14 | 26.358 | 29 | −176.58679 | −4.1331 −3.5743 | 0.001 | 0.0013 |
